# More states and competing phases in DFT: Sc3Si2As3F32

DFT here is VASP in r²SCAN+rVV10.

S18, as DFT relaxed it:
P1; a 7.035, b 7.190, c 10.928, α 92.1, β 101.8, γ 90.8
Sc 0.501 0.032 0.774
Sc 0.909 0.395 0.798
Sc 0.443 0.532 0.899
Si 0.579 0.082 0.264
Si 0.150 0.537 0.211
As 0.096 0.083 0.562
As 0.923 0.981 0.986
As 0.552 0.598 0.559
F 0.659 0.696 0.452
F 0.396 0.252 0.849
F 0.593 0.377 0.515
F 0.739 0.931 0.274
F 0.460 0.053 0.368
F 0.701 0.105 0.966
F 0.180 0.960 0.704
F 0.700 0.205 0.730
F 0.442 0.060 0.132
F 0.863 0.014 0.558
F 0.016 0.179 0.910
F 0.048 0.231 0.443
F 0.680 0.278 0.278
F 0.133 0.873 0.979
F 0.532 0.830 0.627
F 0.461 0.809 0.867
F 0.056 0.278 0.666
F 0.825 0.802 0.051
F 0.142 0.900 0.473
F 0.290 0.379 0.263
F 0.258 0.731 0.224
F 0.008 0.098 0.125
F 0.790 0.593 0.667
F 0.150 0.546 0.838
F 0.979 0.549 0.282
F 0.457 0.522 0.689
F 0.729 0.493 0.897
F 0.322 0.601 0.475
F 0.061 0.488 0.069
F 0.453 0.525 0.066
F 0.346 0.156 0.599
F 0.818 0.894 0.833
Sc has 5 to 7 F at 1.82–2.32 Å; Si has 4 F at 1.56–1.58 Å; As has 6 F at 1.68–1.85 Å.

The relaxation of S18 on the coarser k-mesh, printed by the script:
step   energy/eV  volume/Å³  force/(eV/Å)  pressure/GPa  cycles
   1  -315.76376    560.121        0.6871         2.025      11
   2  -315.78087    548.988        0.7014         2.414      13
   3  -315.92933    540.914        0.1644         0.498      14
   4   -315.9241    542.984        0.1139        -0.295      10
   5  -315.93815    540.771        0.0697          -0.2      12
   6  -315.93873    539.317        0.0759        -0.162      12
   7  -315.94164    540.557        0.0275        -0.065      11

VASP's OSZICAR for S18, on the final 4×3×2 k-mesh:
       N       E                     dE             d eps       ncg     rms          rms(c)
DAV:   1    -0.316090028492E+03   -0.31609E+03   -0.64841E+00  9536   0.187E+01    0.374E+00
DAV:   2    -0.315949112143E+03    0.14092E+00   -0.64217E-01 10176   0.654E+00    0.262E+00
DAV:   3    -0.315944799361E+03    0.43128E-02   -0.10488E-01 10320   0.213E+00    0.129E+00
DAV:   4    -0.315944991280E+03   -0.19192E-03   -0.17078E-02  9888   0.121E+00    0.269E-01
DAV:   5    -0.315944670946E+03    0.32033E-03   -0.44342E-03 10744   0.537E-01    0.895E-02
DAV:   6    -0.315944663536E+03    0.74105E-05   -0.91013E-04 10048   0.240E-01    0.453E-02
DAV:   7    -0.315944625903E+03    0.37632E-04   -0.80515E-05  7192   0.117E-01    0.240E-02
DAV:   8    -0.315944605774E+03    0.20130E-04   -0.41953E-05  6224   0.755E-02    0.104E-02
DAV:   9    -0.315944598987E+03    0.67869E-05   -0.55129E-05  5512   0.595E-02
   1 F= -.31594460E+03 E0= -.31594460E+03  d E =-.541765E-38

S37, as DFT relaxed it:
P1; a 7.021, b 7.215, c 11.249, α 107.3, β 97.4, γ 91.7
Sc 0.038 0.543 0.210
Sc 0.643 0.180 0.225
Sc 0.520 0.612 0.099
Si 0.067 0.486 0.771
Si 0.460 0.024 0.768
As 0.802 0.864 0.444
As 0.961 0.025 0.019
As 0.352 0.341 0.437
F 0.121 0.268 0.438
F 0.810 0.576 0.103
F 0.259 0.487 0.337
F 0.205 0.330 0.711
F 0.153 0.695 0.786
F 0.740 0.145 0.033
F 0.648 0.708 0.312
F 0.865 0.382 0.274
F 0.034 0.467 0.903
F 0.990 0.809 0.340
F 0.840 0.802 0.959
F 0.954 0.032 0.554
F 0.870 0.448 0.683
F 0.181 0.938 0.034
F 0.449 0.200 0.521
F 0.257 0.657 0.159
F 0.611 0.895 0.524
F 0.081 0.272 0.091
F 0.878 0.674 0.494
F 0.572 0.845 0.780
F 0.301 0.954 0.651
F 0.966 0.058 0.877
F 0.367 0.546 0.560
F 0.559 0.905 0.134
F 0.606 0.185 0.758
F 0.584 0.401 0.403
F 0.501 0.360 0.149
F 0.358 0.148 0.291
F 0.366 0.109 0.890
F 0.438 0.535 0.930
F 0.741 0.053 0.373
F 0.935 0.026 0.175
Sc has 5 to 7 F at 1.82–2.29 Å; Si has 4 F at 1.56–1.57 Å; As has 6 F at 1.68–1.85 Å.

The relaxation of S37 on the coarser k-mesh, printed by the script:
step   energy/eV  volume/Å³  force/(eV/Å)  pressure/GPa  cycles
   1  -315.71428    561.791        0.6849         2.026      11
   2  -315.73478    550.623         0.698         2.423      14
   3  -315.86593    542.184        0.3421          1.15      13
   4   -315.8967    539.544        0.0701        -0.024      12
   5  -315.87456    537.065         0.181        -0.373      11
   6   -315.9017    537.998        0.0258         0.024      12

VASP's OSZICAR for S37, on the final 4×4×2 k-mesh:
       N       E                     dE             d eps       ncg     rms          rms(c)
DAV:   1    -0.316051755685E+03   -0.31605E+03   -0.64485E+00 13432   0.186E+01    0.376E+00
DAV:   2    -0.315908719115E+03    0.14304E+00   -0.66624E-01 14648   0.660E+00    0.263E+00
DAV:   3    -0.315904006361E+03    0.47128E-02   -0.10552E-01 14472   0.217E+00    0.128E+00
DAV:   4    -0.315904107800E+03   -0.10144E-03   -0.17495E-02 14416   0.122E+00    0.271E-01
DAV:   5    -0.315903786007E+03    0.32179E-03   -0.44744E-03 15136   0.534E-01    0.905E-02
DAV:   6    -0.315903765186E+03    0.20821E-04   -0.93055E-04 14400   0.246E-01    0.455E-02
DAV:   7    -0.315903718254E+03    0.46932E-04   -0.90105E-05 10552   0.122E-01    0.244E-02
DAV:   8    -0.315903687265E+03    0.30989E-04   -0.38045E-05  8512   0.817E-02    0.102E-02
DAV:   9    -0.315903678169E+03    0.90960E-05   -0.70430E-05  8704   0.585E-02
   1 F= -.31590368E+03 E0= -.31590368E+03  d E =-.101533E-19

S694, as DFT relaxed it:
P1; a 5.098, b 10.651, c 10.658, α 101.2, β 97.1, γ 97.1
Sc 0.156 0.519 0.866
Sc 0.657 0.212 0.174
Sc 0.656 0.406 0.980
Si 0.646 0.093 0.628
Si 0.668 0.758 0.293
As 0.986 0.995 0.033
As 0.157 0.710 0.675
As 0.328 0.354 0.389
F 0.851 0.003 0.663
F 0.030 0.851 0.068
F 0.981 0.696 0.526
F 0.907 0.766 0.753
F 0.030 0.240 0.315
F 0.798 0.029 0.169
F 0.319 0.699 0.840
F 0.380 0.516 0.035
F 0.494 0.135 0.744
F 0.285 0.070 0.146
F 0.872 0.880 0.364
F 0.169 0.992 0.911
F 0.332 0.859 0.689
F 0.994 0.545 0.686
F 0.802 0.217 0.598
F 0.878 0.575 0.971
F 0.382 0.354 0.225
F 0.625 0.452 0.444
F 0.470 0.235 0.006
F 0.818 0.641 0.251
F 0.932 0.351 0.870
F 0.462 0.723 0.383
F 0.144 0.475 0.392
F 0.283 0.319 0.534
F 0.517 0.218 0.357
F 0.443 0.022 0.505
F 0.933 0.159 0.032
F 0.513 0.788 0.169
F 0.434 0.414 0.810
F 0.844 0.380 0.150
F 0.689 0.940 0.935
F 0.406 0.632 0.619
Sc has 6 or 8 F at 1.99–2.23 Å; Si has 4 F at 1.56–1.57 Å; As has 6 F at 1.68–1.88 Å.

The relaxation of S694 on the coarser k-mesh, printed by the script:
step   energy/eV  volume/Å³  force/(eV/Å)  pressure/GPa  cycles
   1  -314.97434    577.219        0.6837         1.915      10
   2  -314.99246     565.75        0.6999         2.274      12
   3  -315.13777    556.733        0.1244         0.316      11
   4  -315.12951    557.152        0.1401        -0.212      11
   5  -315.14442    556.392        0.0473        -0.095      10
   6  -315.14558    556.891        0.0305        -0.083      13

VASP's OSZICAR for S694, on the final 5×3×3 k-mesh:
       N       E                     dE             d eps       ncg     rms          rms(c)
DAV:   1    -0.315310293706E+03   -0.31531E+03   -0.63694E+00 14896   0.185E+01    0.371E+00
DAV:   2    -0.315148623914E+03    0.16167E+00   -0.78332E-01 16736   0.707E+00    0.263E+00
DAV:   3    -0.315144122342E+03    0.45016E-02   -0.11134E-01 16704   0.237E+00    0.145E+00
DAV:   4    -0.315143732320E+03    0.39002E-03   -0.20231E-02 16376   0.137E+00    0.286E-01
DAV:   5    -0.315143146119E+03    0.58620E-03   -0.69138E-03 17016   0.614E-01    0.120E-01
DAV:   6    -0.315143060004E+03    0.86115E-04   -0.11695E-03 16560   0.264E-01    0.518E-02
DAV:   7    -0.315142965663E+03    0.94340E-04   -0.11010E-04 12104   0.163E-01    0.293E-02
DAV:   8    -0.315142890350E+03    0.75314E-04   -0.14005E-04 13856   0.100E-01    0.161E-02
DAV:   9    -0.315142877868E+03    0.12482E-04   -0.80895E-05 11696   0.773E-02    0.118E-02
DAV:  10    -0.315142872717E+03    0.51505E-05   -0.14982E-05  6840   0.497E-02
   1 F= -.31514287E+03 E0= -.31514287E+03  d E =-.217556E-57

ScAs3F18, as DFT relaxed it:
P-1; a 5.264, b 7.257, c 8.366, α 113.6, β 104.7, γ 96.9
Sc 1c 0.000 0.500 0.000
As 1a 0.000 0.000 0.000
As 2i 0.668 0.670 0.355
F 2i 0.757 0.980 0.097
F 2i 0.601 0.362 0.862
F 2i 0.757 0.969 0.805
F 2i 0.414 0.648 0.441
F 2i 0.619 0.407 0.235
F 2i 0.069 0.305 0.467
F 2i 0.905 0.682 0.222
F 2i 0.710 0.928 0.422
F 2i 0.960 0.716 0.904
Sc has 6 F at 2.02–2.03 Å; As has 6 F at 1.68–1.91 Å.

The relaxation of ScAs3F18 on the coarser k-mesh, printed by the script:
step   energy/eV  volume/Å³  force/(eV/Å)  pressure/GPa  cycles
   1  -164.50031    284.938        0.7442         3.104       8
   2  -164.52109    279.274        0.7491         3.311      12
   3  -164.61318    270.837        0.2649         0.749      13
   4  -164.63317     276.06        0.1333        -0.503      11
   5  -164.63721    276.979        0.0664        -0.061      10
   6  -164.64709    274.455        0.0483         0.121      12
   7  -164.64744    274.088        0.0171        -0.012      10

VASP's OSZICAR for ScAs3F18, on the final 5×4×3 k-mesh:
       N       E                     dE             d eps       ncg     rms          rms(c)
DAV:   1    -0.164663162504E+03   -0.16466E+03   -0.35784E+00  9922   0.195E+01    0.171E+00
DAV:   2    -0.164650281356E+03    0.12881E-01   -0.31397E-01 12624   0.419E+00    0.894E-01
DAV:   3    -0.164648109265E+03    0.21721E-02   -0.36169E-02 12614   0.161E+00    0.330E-01
DAV:   4    -0.164648379286E+03   -0.27002E-03   -0.66583E-03 12520   0.759E-01    0.148E-01
DAV:   5    -0.164648426126E+03   -0.46840E-04   -0.83353E-04 11786   0.234E-01    0.346E-02
DAV:   6    -0.164648426244E+03   -0.11819E-06   -0.73406E-05 10408   0.101E-01    0.119E-02
DAV:   7    -0.164648423951E+03    0.22927E-05   -0.11287E-05  5918   0.395E-02
   1 F= -.16464842E+03 E0= -.16464842E+03  d E =-.109245E-53

ScSiF7, as DFT relaxed it:
P21/c; a 8.008, b 5.014, c 10.798, α 90.0, β 117.2, γ 90.0
Sc 4e 0.189 0.265 0.763
Si 4e 0.726 0.238 0.456
F 4e 0.969 0.103 0.775
F 4e 0.258 0.952 0.670
F 4e 0.961 0.243 0.544
F 4e 0.702 0.425 0.576
F 4e 0.724 0.951 0.540
F 4e 0.276 0.487 0.635
F 4e 0.510 0.783 0.636
Sc has 8 F at 1.99–2.30 Å; Si has 6 F at 1.68–1.71 Å.

The relaxation of ScSiF7 on the coarser k-mesh, printed by the script:
step   energy/eV  volume/Å³  force/(eV/Å)  pressure/GPa  cycles
   1  -304.66871    385.002        0.3464         1.734       8
   2  -304.70236    384.166        0.0601        -0.159      11
   3  -304.71393    386.226        0.0386        -0.177      13
   4   -304.7164     385.46        0.0081         0.049      12

VASP's OSZICAR for ScSiF7, on the final 5×3×3 k-mesh:
       N       E                     dE             d eps       ncg     rms          rms(c)
DAV:   1    -0.304877712365E+03   -0.30488E+03   -0.65359E+00  8716   0.201E+01    0.400E+00
DAV:   2    -0.304729053582E+03    0.14866E+00   -0.41881E-01  9496   0.613E+00    0.313E+00
DAV:   3    -0.304717363917E+03    0.11690E-01   -0.10368E-01  9416   0.209E+00    0.164E+00
DAV:   4    -0.304717734957E+03   -0.37104E-03   -0.22489E-02  9504   0.133E+00    0.314E-01
DAV:   5    -0.304716897470E+03    0.83749E-03   -0.37930E-03  9726   0.560E-01    0.110E-01
DAV:   6    -0.304716930756E+03   -0.33286E-04   -0.55177E-04  9408   0.195E-01    0.521E-02
DAV:   7    -0.304716930618E+03    0.13878E-06   -0.52399E-05  6092   0.901E-02
   1 F= -.30471693E+03 E0= -.30471693E+03  d E =-.176216E-45

Sc2AsF11, as DFT relaxed it:
P-1; a 5.527, b 5.570, c 27.978, α 92.2, β 90.9, γ 91.7
Sc 2i 0.001 0.476 0.179
Sc 2i 0.500 0.976 0.181
Sc 2i 0.500 0.979 0.680
Sc 2i 0.000 0.478 0.681
As 2i 0.665 0.272 0.066
As 2i 0.166 0.773 0.566
F 2i 0.861 0.071 0.044
F 2i 0.275 0.251 0.181
F 2i 0.595 0.040 0.111
F 2i 0.560 0.058 0.750
F 2i 0.917 0.368 0.109
F 2i 0.219 0.753 0.163
F 2i 0.493 0.459 0.101
F 2i 0.276 0.299 0.818
F 2i 0.752 0.494 0.030
F 2i 0.777 0.206 0.198
F 2i 0.422 0.165 0.034
F 2i 0.939 0.445 0.751
F 2i 0.363 0.572 0.544
F 2i 0.776 0.755 0.681
F 2i 0.094 0.542 0.612
F 2i 0.417 0.869 0.610
F 2i 0.717 0.257 0.663
F 2i 0.993 0.960 0.601
F 2i 0.778 0.799 0.318
F 2i 0.255 0.996 0.531
F 2i 0.279 0.707 0.698
F 2i 0.924 0.667 0.534
Sc has 6 F at 2.00–2.06 Å; As has 6 F at 1.69–1.88 Å.

The relaxation of Sc2AsF11 on the coarser k-mesh, printed by the script:
step   energy/eV  volume/Å³  force/(eV/Å)  pressure/GPa  cycles
   1  -479.63537    889.733        0.7007         1.442      12
   2  -479.62919    873.639        0.7147         1.945      15
   3  -479.79623    879.583        0.1028         0.204      12
   4  -479.80454    876.231         0.041         0.028      11
   5  -479.81235    876.002        0.0841        -0.249      11
   6  -479.81749    870.151        0.1112        -0.503      11
   7  -479.82531     869.08         0.038        -0.095      12
   8  -479.82572     857.64        0.0358         -0.08      14
   9  -479.83002    860.078        0.0206         0.011      10

VASP's OSZICAR for Sc2AsF11, on the final 4×4×1 k-mesh:
       N       E                     dE             d eps       ncg     rms          rms(c)
DAV:   1    -0.480006203277E+03   -0.48001E+03   -0.94897E+00  8590   0.191E+01    0.312E+00
DAV:   2    -0.479841513129E+03    0.16469E+00   -0.12709E+00 10600   0.730E+00    0.136E+00
DAV:   3    -0.479833904308E+03    0.76088E-02   -0.16039E-01 10780   0.237E+00    0.783E-01
DAV:   4    -0.479833978074E+03   -0.73766E-04   -0.26779E-02 10010   0.137E+00    0.281E-01
DAV:   5    -0.479834368216E+03   -0.39014E-03   -0.12202E-02 11140   0.554E-01    0.130E-01
DAV:   6    -0.479834219149E+03    0.14907E-03   -0.27870E-03  9580   0.377E-01    0.855E-02
DAV:   7    -0.479834055934E+03    0.16322E-03   -0.43687E-04  9040   0.204E-01    0.290E-02
DAV:   8    -0.479834000006E+03    0.55928E-04   -0.20227E-04  8130   0.977E-02    0.144E-02
DAV:   9    -0.479833963733E+03    0.36273E-04   -0.67828E-05  5720   0.684E-02    0.678E-03
DAV:  10    -0.479833962365E+03    0.13683E-05   -0.90822E-05  6480   0.432E-02
   1 F= -.47983396E+03 E0= -.47983396E+03  d E =-.545418E-45

ScSiAs3F22, as DFT relaxed it:
P1; a 8.902, b 9.156, c 10.381, α 96.9, β 91.0, γ 113.9
Sc 0.889 0.502 0.339
Sc 0.133 0.948 0.345
Si 0.370 0.502 0.863
Si 0.892 0.025 0.834
As 0.731 0.316 0.057
As 0.256 0.884 0.004
As 0.415 0.034 0.563
As 0.739 0.830 0.304
As 0.236 0.383 0.306
As 0.822 0.522 0.640
F 0.935 0.654 0.770
F 0.947 0.958 0.707
F 0.154 0.179 0.361
F 0.137 0.281 0.160
F 0.888 0.920 0.944
F 0.225 0.029 0.941
F 0.716 0.019 0.808
F 0.927 0.468 0.139
F 0.918 0.876 0.209
F 0.753 0.020 0.303
F 0.372 0.835 0.567
F 0.022 0.202 0.876
F 0.916 0.394 0.652
F 0.732 0.399 0.477
F 0.301 0.457 0.464
F 0.285 0.567 0.259
F 0.082 0.728 0.022
F 0.420 0.882 0.083
F 0.805 0.347 0.910
F 0.688 0.310 0.231
F 0.751 0.635 0.310
F 0.594 0.778 0.411
F 0.620 0.088 0.551
F 0.422 0.217 0.536
F 0.413 0.363 0.270
F 0.031 0.378 0.353
F 0.983 0.622 0.529
F 0.656 0.411 0.715
F 0.903 0.901 0.433
F 0.614 0.747 0.167
F 0.415 0.075 0.726
F 0.187 0.968 0.541
F 0.228 0.984 0.161
F 0.297 0.807 0.861
F 0.802 0.171 0.073
F 0.666 0.469 0.063
F 0.544 0.643 0.865
F 0.385 0.341 0.875
F 0.537 0.174 0.009
F 0.268 0.485 0.734
F 0.732 0.645 0.599
F 0.376 0.982 0.381
F 0.280 0.543 0.981
F 0.073 0.715 0.314
Sc has 7 F at 1.96–2.18 Å; Si has 4 F at 1.56–1.57 Å; As has 5 or 6 F at 1.66–1.89 Å.

The relaxation of ScSiAs3F22 on the coarser k-mesh, printed by the script:
step   energy/eV  volume/Å³  force/(eV/Å)  pressure/GPa  cycles
   1  -401.84022    814.422        0.7233         2.475      12
   2  -401.86011    798.239        0.7302         2.772      13
   3   -402.1158    782.667        0.1813          0.42      13
   4  -402.11338    777.661          0.12        -0.088      14
   5   -402.1373    775.231        0.0735        -0.087      12
   6  -402.12968     774.81         0.288        -0.317      11
   7   -402.1453    774.949         0.056         -0.07      11
   8  -402.14294    770.498        0.1471         0.021      11
   9  -402.15312    771.277        0.0697        -0.009      13
  10  -402.15556    768.545        0.0981         0.013      11
  11  -402.15879    768.008        0.0602           0.1      12
  12  -402.16023    768.717        0.0681         0.064      13
  13  -402.16247    767.087        0.0699         0.065      14
  14  -402.16313    766.765         0.073         0.023      13
  15   -402.1638    766.714        0.0412         0.044      14
  16  -402.16435    766.298        0.0408         0.065      14
  17  -402.16492    766.224         0.019         0.057      13

VASP's OSZICAR for ScSiAs3F22, on the final 3×3×3 k-mesh:
       N       E                     dE             d eps       ncg     rms          rms(c)
DAV:   1    -0.402254177877E+03   -0.40225E+03   -0.83821E+00 10780   0.186E+01    0.376E+00
DAV:   2    -0.402165502630E+03    0.88675E-01   -0.93908E-01 13220   0.581E+00    0.274E+00
DAV:   3    -0.402159968720E+03    0.55339E-02   -0.11791E-01 13480   0.185E+00    0.125E+00
DAV:   4    -0.402160506728E+03   -0.53801E-03   -0.16747E-02 13130   0.974E-01    0.307E-01
DAV:   5    -0.402160273702E+03    0.23303E-03   -0.42486E-03 13370   0.418E-01    0.984E-02
DAV:   6    -0.402160257162E+03    0.16539E-04   -0.90683E-04 13360   0.210E-01    0.499E-02
DAV:   7    -0.402160232855E+03    0.24307E-04   -0.11598E-04 10290   0.963E-02    0.324E-02
DAV:   8    -0.402160197104E+03    0.35751E-04   -0.32076E-05  7540   0.636E-02    0.918E-03
DAV:   9    -0.402160183258E+03    0.13846E-04   -0.63932E-05  7210   0.425E-02
   1 F= -.40216018E+03 E0= -.40216018E+03  d E =-.145632E-11

Sc2SiAs3F25, as DFT relaxed it:
P1; a 5.132, b 12.304, c 15.276, α 109.3, β 92.8, γ 101.1
Sc 0.934 0.020 0.413
Sc 0.605 0.402 0.094
Sc 0.132 0.410 0.290
Sc 0.537 0.220 0.358
Si 0.023 0.713 0.356
Si 0.993 0.804 0.732
As 0.024 0.369 0.717
As 0.453 0.514 0.506
As 0.616 0.931 0.201
As 0.983 0.162 0.997
As 0.465 0.034 0.605
As 0.616 0.573 0.978
F 0.425 0.418 0.208
F 0.632 0.004 0.494
F 0.736 0.440 0.979
F 0.128 0.432 0.446
F 0.053 0.572 0.353
F 0.517 0.557 0.093
F 0.150 0.010 0.527
F 0.553 0.939 0.318
F 0.724 0.251 0.021
F 0.782 0.570 0.542
F 0.363 0.497 0.606
F 0.934 0.427 0.177
F 0.825 0.170 0.417
F 0.891 0.735 0.448
F 0.196 0.509 0.766
F 0.768 0.057 0.665
F 0.723 0.560 0.874
F 0.775 0.318 0.299
F 0.242 0.264 0.298
F 0.488 0.695 0.996
F 0.292 0.057 0.698
F 0.288 0.872 0.161
F 0.739 0.039 0.972
F 0.979 0.912 0.819
F 0.291 0.793 0.726
F 0.245 0.095 0.985
F 0.716 0.951 0.104
F 0.838 0.653 0.259
F 0.366 0.644 0.525
F 0.997 0.854 0.355
F 0.277 0.319 0.756
F 0.053 0.282 0.606
F 0.775 0.415 0.671
F 0.396 0.885 0.575
F 0.917 0.651 0.041
F 0.509 0.503 0.387
F 0.288 0.116 0.408
F 0.311 0.480 0.933
F 0.516 0.176 0.605
F 0.536 0.078 0.236
F 0.960 0.168 0.888
F 0.824 0.689 0.741
F 0.881 0.822 0.642
F 0.012 0.191 0.117
F 0.702 0.800 0.183
F 0.536 0.366 0.473
F 0.942 0.009 0.265
F 0.230 0.308 0.029
F 0.336 0.748 0.356
F 0.816 0.316 0.782
Sc has 6 or 7 F at 1.97–2.30 Å; Si has 4 or 5 F at 1.56–1.77 Å; As has 5 or 6 F at 1.68–1.91 Å.

The relaxation of Sc2SiAs3F25 on the coarser k-mesh, printed by the script:
step   energy/eV  volume/Å³  force/(eV/Å)  pressure/GPa  cycles
   1   -479.6344    918.886        0.7322         2.163      13
   2  -479.65994    900.625        0.7571         2.452      15
   3  -479.90371    889.373        0.1436         0.279      15
   4  -479.88608    888.427        0.1823        -0.076      10
   5  -479.91563    888.238        0.0477        -0.041      11
   6  -479.91361     887.81        0.0783        -0.158      11
   7  -479.91953    886.704        0.0297        -0.028      12

VASP's OSZICAR for Sc2SiAs3F25, on the final 5×2×2 k-mesh:
       N       E                     dE             d eps       ncg     rms          rms(c)
DAV:   1    -0.480106755307E+03   -0.48011E+03   -0.10208E+01 11210   0.188E+01    0.408E+00
DAV:   2    -0.479925919634E+03    0.18084E+00   -0.11769E+00 13530   0.666E+00    0.279E+00
DAV:   3    -0.479919118502E+03    0.68011E-02   -0.17401E-01 13855   0.213E+00    0.144E+00
DAV:   4    -0.479919716680E+03   -0.59818E-03   -0.27153E-02 13400   0.128E+00    0.387E-01
DAV:   5    -0.479919079826E+03    0.63685E-03   -0.88006E-03 14310   0.543E-01    0.125E-01
DAV:   6    -0.479919086372E+03   -0.65465E-05   -0.21209E-03 13170   0.312E-01    0.693E-02
DAV:   7    -0.479918999486E+03    0.86886E-04   -0.21436E-04 11060   0.125E-01    0.380E-02
DAV:   8    -0.479918975404E+03    0.24082E-04   -0.10085E-04  8990   0.810E-02    0.129E-02
DAV:   9    -0.479918960374E+03    0.15030E-04   -0.53678E-05  6580   0.506E-02
   1 F= -.47991896E+03 E0= -.47991896E+03  d E =-.134723E-17

Sc2Si3F18, as DFT relaxed it:
P1; a 6.349, b 7.984, c 13.587, α 90.0, β 90.0, γ 90.4
Sc 0.018 0.216 0.004
Sc 0.518 0.216 0.003
Sc 0.519 0.716 0.004
Sc 0.018 0.716 0.004
Si 0.768 0.979 0.274
Si 0.697 0.366 0.504
Si 0.268 0.478 0.734
Si 0.269 0.479 0.274
Si 0.197 0.867 0.504
Si 0.768 0.977 0.734
F 0.261 0.331 0.658
F 0.263 0.333 0.351
F 0.013 0.966 0.003
F 0.273 0.652 0.328
F 0.524 0.966 0.003
F 0.772 0.149 0.679
F 0.651 0.475 0.597
F 0.768 0.219 0.910
F 0.268 0.213 0.910
F 0.933 0.315 0.504
F 0.649 0.474 0.411
F 0.768 0.218 0.097
F 0.268 0.212 0.097
F 0.551 0.208 0.505
F 0.063 0.468 0.797
F 0.471 0.463 0.798
F 0.970 0.963 0.209
F 0.563 0.968 0.210
F 0.762 0.830 0.658
F 0.762 0.834 0.351
F 0.513 0.466 0.004
F 0.773 0.152 0.328
F 0.024 0.466 0.004
F 0.273 0.651 0.679
F 0.150 0.975 0.597
F 0.268 0.718 0.910
F 0.768 0.712 0.910
F 0.434 0.816 0.504
F 0.150 0.975 0.411
F 0.269 0.719 0.097
F 0.768 0.713 0.097
F 0.051 0.708 0.504
F 0.564 0.967 0.798
F 0.971 0.964 0.799
F 0.470 0.464 0.209
F 0.063 0.468 0.210
Sc has 6 F at 2.00–2.03 Å; Si has 4 F at 1.56–1.57 Å.

The relaxation of Sc2Si3F18 on the coarser k-mesh, printed by the script:
step   energy/eV  volume/Å³  force/(eV/Å)  pressure/GPa  cycles
   1  -375.69493    723.838        0.4662         0.917      10
   2  -375.72346    712.599        0.4824         1.179      14
   3  -375.78158     703.33         0.318         0.808      15
   4  -375.81553    694.921        0.0998         0.175      13
   5  -375.81831    688.736        0.0352         0.004      12

VASP's OSZICAR for Sc2Si3F18, on the final 4×3×2 k-mesh:
       N       E                     dE             d eps       ncg     rms          rms(c)
DAV:   1    -0.375994460652E+03   -0.37599E+03   -0.71314E+00 10328   0.213E+01    0.511E+00
DAV:   2    -0.375845478734E+03    0.14898E+00   -0.11081E+00 10536   0.819E+00    0.386E+00
DAV:   3    -0.375830569819E+03    0.14909E-01   -0.15109E-01 11160   0.252E+00    0.161E+00
DAV:   4    -0.375826917428E+03    0.36524E-02   -0.24560E-02 10320   0.143E+00    0.273E-01
DAV:   5    -0.375825335351E+03    0.15821E-02   -0.95056E-03 10992   0.566E-01    0.128E-01
DAV:   6    -0.375824407971E+03    0.92738E-03   -0.10901E-03 10240   0.258E-01    0.546E-02
DAV:   7    -0.375823454793E+03    0.95318E-03   -0.60204E-04 10448   0.340E-01    0.296E-02
DAV:   8    -0.375823031857E+03    0.42294E-03   -0.96578E-04 10512   0.374E-01    0.288E-02
DAV:   9    -0.375823099278E+03   -0.67421E-04   -0.86603E-04 10424   0.147E-01    0.308E-02
DAV:  10    -0.375823101546E+03   -0.22678E-05   -0.69612E-05  6640   0.742E-02
   1 F= -.37582310E+03 E0= -.37582310E+03  d E =-.163853E-23
